# Thermal conductivity of the lattice: La2CeZn3Pb3Br21, polymorph S445

The nominal charges in La2CeZn3Pb3Br21 are La +3, Ce +3, Zn +2, Pb +2 and Br -1.

Thermal conductivity of the lattice of polymorph S445, from three-phonon and isotope scattering in the learned potential (phono3py, relaxation times, with the terms between branches)
| T (K) | Mean over directions (W/(m K)) | Share from coherence between branches |
| --- | --- | --- |
| 100 | 0.437 | 37% |
| 200 | 0.343 | 61% |
| 300 | 0.314 | 72% |
| 600 | 0.284 | 84% |
| 900 | 0.273 | 89% |

At 300 K, in W/(m K)
| Mean | Error bar | Along a | Along b | Along c | Mean with 30 nm grains |
| --- | --- | --- | --- | --- | --- |
| 0.31 | ±0.10 | 0.346 | 0.307 | 0.290 | 0.293 |

Sources of the error bar of S445, added in quadrature
| Source | Arithmetic | Change (W/(m K)) |
| --- | --- | --- |
| Mesh, carried on to an endless one | (0.314 − 0.296)/(∛(60/36) − 1) | 0.097 |
| Range of the constants | 0.295 − 0.296 | −0.001 |

Diffusivity κ/C and effusivity √(κC) of S445, from the mean conductivity and the harmonic heat capacity
| T (K) | κ (W/(m K)) | C (MJ/(m³ K)) | Diffusivity (mm²/s) | Effusivity (W √s/(m² K)) |
| --- | --- | --- | --- | --- |
| 100 | 0.437 | 1.13 | 0.388 | 700 |
| 300 | 0.314 | 1.35 | 0.233 | 650 |
| 600 | 0.284 | 1.37 | 0.206 | 620 |

The modes of S445 at 300 K, with medians weighted by the heat carried as particles
| Median frequency (THz) | Speed (km/s) | Lifetime (ps) | Mean free path (nm) |
| --- | --- | --- | --- |
| 0.5 | 1.36 | 5.1 | 8.4 |

Anharmonicity of S445
| T (K) | Width ÷ frequency, capped at 100%, mean by heat capacity | Heat capacity in overdamped modes | Anharmonic share of the rms force |
| --- | --- | --- | --- |
| 100 | 1.8% | 0.0% | 19% |
| 300 | 5.4% | 0.0% | 33% |
| 600 | 10.8% | 0.0% | 47% |

Limits and warnings
The bar is the mean's alone, and covers the mesh and the range of the third-order constants, but those constants weren't tested against DFT for S445. It doesn't cover the harmonic supercell's size, four-phonon scattering, the shift of frequencies with temperature or defects, which may matter more.
With the force constants interpolated between the supercell's own wave vectors, S445 has imaginary modes down to 0.10i THz, which are left out of any sum that meets them. At q = (0, 0, 1/5) in the conventional cell's reciprocal axes, interpolation gives 0.10i THz, and a supercell that holds that wave vector gives 0.17 THz. So that mode is an artefact of the interpolation.
The potential has no spins, so magnetic order, its heat capacity and its coupling to the lattice are left out.
In S445 47% of the rms force at 600 K isn't harmonic, so its values at that temperature and above are rough.
No separate long-range electric term is added to the phonons, so the splitting of longitudinal from transverse optical modes is missing at Γ and rough near it.
The values are for a perfect crystal, and assume that the phase survives at each temperature.

Wall time and hardware
The test of anharmonicity, the third-order constants and phono3py's three runs, in the learned potential, for S445 (60 atoms in the cell): 1,782 s on one H100 and 20 CPU cores, both shared with up to five other calculations.


